# More states and competing phases in DFT: SrLi2ThO4

DFT here is VASP in r²SCAN+rVV10.

Li2O, as DFT relaxed it:
Fm-3m; a 4.573, b 4.573, c 4.573, α 90.0, β 90.0, γ 90.0
Li 8c 0.250 0.250 0.750
O 4a 0.000 0.000 0.000
Li has 4 O at 1.98 Å.

The relaxation of Li2O on the coarser k-mesh, printed by the script:
step  energy/eV  volume/Å³  force/(eV/Å)  pressure/GPa  cycles
   1  -19.90819     23.882             0         0.076       8
   2  -19.90815     23.903             0        -0.024      10

VASP's OSZICAR for Li2O, on the final 9×9×9 k-mesh:
       N       E                     dE             d eps       ncg     rms          rms(c)
DAV:   1    -0.199108685547E+02   -0.19911E+02   -0.32436E-01  2272   0.265E+00    0.121E+00
DAV:   2    -0.199088677918E+02    0.20008E-02   -0.14366E-02  3392   0.541E-01    0.612E-01
DAV:   3    -0.199085196080E+02    0.34818E-03   -0.30413E-04  2336   0.112E-01    0.325E-01
DAV:   4    -0.199081910820E+02    0.32853E-03   -0.26396E-04  2880   0.943E-02    0.158E-02
DAV:   5    -0.199082003913E+02   -0.93092E-05   -0.51518E-06  2992   0.220E-02    0.582E-03
DAV:   6    -0.199081983613E+02    0.20299E-05   -0.84540E-07  2848   0.657E-03    0.449E-04
DAV:   7    -0.199082014111E+02   -0.30497E-05   -0.13590E-08  1952   0.898E-04    0.194E-04
DAV:   8    -0.199082020342E+02   -0.62311E-06   -0.36806E-09  1696   0.427E-04
   1 F= -.19908202E+02 E0= -.19908202E+02  d E =-.586508E-19

Sr, as DFT relaxed it:
Fm-3m; a 6.056, b 6.056, c 6.056, α 90.0, β 90.0, γ 90.0
Sr 4a 0.000 0.000 0.000
Sr has 12 neighbours at 4.28 Å.

The relaxation of Sr on the coarser k-mesh, printed by the script:
step  energy/eV  volume/Å³  force/(eV/Å)  pressure/GPa  cycles
   1  -19.51984     55.835             0        -0.067       8
   2  -19.51964     54.726             0         0.187      13
   3  -19.51996     55.526             0         0.003      11

VASP's OSZICAR for Sr, on the final 10×10×10 k-mesh:
       N       E                     dE             d eps       ncg     rms          rms(c)
DAV:   1    -0.195517616908E+02   -0.19552E+02   -0.42017E-01  3008   0.200E+00    0.199E+01
DAV:   2    -0.195495882908E+02    0.21734E-02   -0.92742E-03  4304   0.381E-01    0.109E+01
DAV:   3    -0.195501326058E+02   -0.54431E-03   -0.15629E-02  3024   0.406E-01    0.152E+00
DAV:   4    -0.195501360165E+02   -0.34107E-05   -0.87573E-03  3072   0.308E-01    0.368E+00
DAV:   5    -0.195497745597E+02    0.36146E-03   -0.19802E-03  3008   0.146E-01    0.318E-02
DAV:   6    -0.195497784115E+02   -0.38518E-05   -0.10422E-05  4400   0.118E-02    0.154E-01
DAV:   7    -0.195497792741E+02   -0.86263E-06   -0.54595E-06  3072   0.816E-03    0.130E-02
DAV:   8    -0.195497792296E+02    0.44579E-07   -0.28457E-08  3392   0.665E-04
   1 F= -.19549779E+02 E0= -.19545484E+02  d E =-.858994E-02

Sr2ThO4, as DFT relaxed it:
Pbam; a 6.131, b 10.476, c 3.676, α 90.0, β 90.0, γ 90.0
Sr 4h 0.443 0.179 0.500
Th 2a 0.500 0.500 0.000
O 4h 0.269 0.460 0.500
O 4g 0.652 0.301 0.000
Sr has 6 O at 2.47–2.64 Å; Th has 6 O at 2.28–2.36 Å.

The relaxation of Sr2ThO4 on the coarser k-mesh, printed by the script:
step   energy/eV  volume/Å³  force/(eV/Å)  pressure/GPa  cycles
   1  -320.21602    239.141        0.1647        -0.916       9
   2  -320.23711    236.066        0.0099          0.03      17

VASP's OSZICAR for Sr2ThO4, on the final 6×4×3 k-mesh:
       N       E                     dE             d eps       ncg     rms          rms(c)
DAV:   1    -0.320422213227E+03   -0.32042E+03   -0.49175E+00  5824   0.129E+01    0.233E+01
DAV:   2    -0.320242629192E+03    0.17958E+00   -0.93057E-01  5856   0.632E+00    0.118E+01
DAV:   3    -0.320236392865E+03    0.62363E-02   -0.13680E-01  5856   0.185E+00    0.209E+00
DAV:   4    -0.320237061158E+03   -0.66829E-03   -0.11870E-02  6088   0.641E-01    0.140E+00
DAV:   5    -0.320237173930E+03   -0.11277E-03   -0.23970E-03  5888   0.277E-01    0.203E-01
DAV:   6    -0.320237163504E+03    0.10426E-04   -0.31072E-04  5568   0.132E-01    0.602E-02
DAV:   7    -0.320237168605E+03   -0.51003E-05   -0.31315E-05  4800   0.311E-02    0.243E-02
DAV:   8    -0.320237171267E+03   -0.26628E-05   -0.57047E-06  3136   0.289E-02
   1 F= -.32023717E+03 E0= -.32023717E+03  d E =-.817848E-17
